# A search for the easiest hydrolysis for F1-1: BaSr2Br3Cl3

Its self-consistent runs, the preliminary ones and those for corrections included. Energies and band edges depend on the cutoff and k-points, and different programs and functionals share no zero
| Program | Functional | Cutoff (eV) | Cell | Å³/atom | k-points | Energy (eV) | Pressure (GPa) | Largest force (eV/Å) |
| --- | --- | --- | --- | --- | --- | --- | --- | --- |
| VASP | r2scan+rvv10 (spin) | 500 | Ba4Br4Cl4 | 31.582 | 8 | −218.46160 |  | 0.0282 |
| VASP | r2scan+rvv10 | 600 | Ba4Br4Cl4 | 30.867 | 6 | −218.49382 | −0.008 | 0.0022 |
| VASP | r2scan+rvv10 | 600 | Ba4Br4Cl4 | 30.867 | 18 | −218.49966 | 0.036 | 0.0037 |
| VASP | r2scan+rvv10 (spin) | 500 | Sr4Br4Cl4 | 27.627 | 8 | −185.86484 |  | 0.0258 |
| VASP | r2scan+rvv10 | 600 | Sr4Br4Cl4 | 27.081 | 6 | −185.88781 | 0.002 | 0.0050 |
| VASP | r2scan+rvv10 | 600 | Sr4Br4Cl4 | 27.081 | 18 | −185.89023 | 0.044 | 0.0051 |
| VASP | r2scan+rvv10 | 600 | O1H2 | 650.000 | 1 | −15.06425 | −0.002 | 0.0013 |
| VASP | r2scan+rvv10 | 600 | O1H2 | 650.000 | 1 | −15.06427 | −0.002 | 0.0012 |
| VASP | r2scan+rvv10 | 600 | Cl1H1 | 975.000 | 1 | −10.09776 | −0.000 | 0.0006 |
| VASP | r2scan+rvv10 | 600 | Cl1H1 | 975.000 | 1 | −10.09773 | −0.000 | 0.0006 |
| VASP | r2scan+rvv10 (spin) | 500 | Sr2H2Br2O2 | 20.991 | 12 | −101.31488 |  | 0.1432 |
| VASP | r2scan+rvv10 | 600 | Sr2H2Br2O2 | 20.271 | 11 | −101.35690 | −0.001 | 0.0077 |
| VASP | r2scan+rvv10 | 600 | Sr2H2Br2O2 | 20.271 | 39 | −101.35770 | −0.019 | 0.0075 |
| VASP | r2scan+rvv10 (spin) | 500 | Br2H2O2Sr2 | 20.116 | 10 | −101.34575 |  | 0.1837 |
| VASP | r2scan+rvv10 | 600 | Br2H2O2Sr2 | 19.785 | 8 | −101.36805 | −0.021 | 0.0073 |
| VASP | r2scan+rvv10 | 600 | Br2H2O2Sr2 | 19.785 | 16 | −101.37062 | −0.041 | 0.0072 |
